# Phonons of FeAgBr4 in DFT: Ba5MgZnFeAgBr18

Calculated with VASP (r²SCAN+rVV10) and phonopy.

## The displacements

| Run | Atom | Displacement (Å) | Energy above the undisplaced cell (meV) | Restoring force over displacement (eV/Å²) | Electronic steps |
| --- | --- | --- | --- | --- | --- |
| 1 | Fe 1 | 0.0148 0.0135 0.0000 | 2.23 | 10.458 | 25 |
| 2 | Fe 1 | −0.0148 0.0135 −0.0000 | 2.17 | 9.990 | 24 |
| 3 | Fe 1 | −0.0009 0.0000 0.0200 | 2.61 | 11.607 | 25 |
| 4 | Ag 9 | 0.0148 0.0135 0.0000 | 0.74 | 1.944 | 25 |
| 5 | Ag 9 | −0.0148 0.0135 −0.0000 | 0.41 | 1.763 | 24 |
| 6 | Ag 9 | −0.0009 0.0000 0.0200 | 0.28 | 1.773 | 24 |
| 7 | Br 17 | 0.0148 0.0135 0.0000 | 0.83 | 4.558 | 24 |
| 8 | Br 17 | −0.0148 0.0135 −0.0000 | 0.83 | 5.284 | 25 |
| 9 | Br 17 | −0.0009 0.0000 0.0200 | 1.04 | 4.074 | 25 |
| 10 | Br 25 | 0.0148 0.0135 0.0000 | 0.60 | 2.203 | 24 |
| 11 | Br 25 | −0.0148 0.0135 −0.0000 | 1.73 | 6.524 | 22 |
| 12 | Br 25 | −0.0009 0.0000 0.0200 | 0.97 | 3.850 | 25 |
| 13 | Br 33 | 0.0148 0.0135 0.0000 | 0.44 | 1.442 | 24 |
| 14 | Br 33 | −0.0148 0.0135 −0.0000 | 0.53 | 4.484 | 22 |
| 15 | Br 33 | −0.0009 0.0000 0.0200 | 1.34 | 8.111 | 23 |
| 16 | Br 41 | 0.0148 0.0135 0.0000 | 1.19 | 6.627 | 24 |
| 17 | Br 41 | −0.0148 0.0135 −0.0000 | 0.60 | 3.797 | 24 |
| 18 | Br 41 | −0.0009 0.0000 0.0200 | 0.46 | 2.026 | 24 |
| 19 | Fe 1 | −0.0148 −0.0135 −0.0000 | 2.14 | 11.097 | 24 |
| 20 | Fe 1 | 0.0148 −0.0135 0.0000 | 2.06 | 10.745 | 24 |
| 21 | Fe 1 | 0.0009 0.0000 −0.0200 | 2.11 | 11.848 | 24 |
| 22 | Ag 9 | −0.0148 −0.0135 −0.0000 | 0.10 | 1.847 | 24 |
| 23 | Ag 9 | 0.0148 −0.0135 0.0000 | 0.38 | 1.740 | 24 |
| 24 | Ag 9 | 0.0009 0.0000 −0.0200 | 0.55 | 2.092 | 22 |
| 25 | Br 17 | −0.0148 −0.0135 −0.0000 | 1.09 | 4.657 | 24 |
| 26 | Br 17 | 0.0148 −0.0135 0.0000 | 1.38 | 5.395 | 24 |
| 27 | Br 17 | 0.0009 0.0000 −0.0200 | 0.67 | 4.083 | 24 |
| 28 | Br 25 | −0.0148 −0.0135 −0.0000 | 0.39 | 2.314 | 25 |
| 29 | Br 25 | 0.0148 −0.0135 0.0000 | 1.03 | 6.911 | 25 |
| 30 | Br 25 | 0.0009 0.0000 −0.0200 | 0.64 | 3.785 | 24 |
| 31 | Br 33 | −0.0148 −0.0135 −0.0000 | 0.23 | 1.506 | 24 |
| 32 | Br 33 | 0.0148 −0.0135 0.0000 | 1.32 | 4.384 | 23 |
| 33 | Br 33 | 0.0009 0.0000 −0.0200 | 1.88 | 7.644 | 24 |
| 34 | Br 41 | −0.0148 −0.0135 −0.0000 | 1.48 | 6.257 | 25 |
| 35 | Br 41 | 0.0148 −0.0135 0.0000 | 1.00 | 3.763 | 23 |
| 36 | Br 41 | 0.0009 0.0000 −0.0200 | 0.46 | 2.118 | 25 |

## The run that the report quotes

```
DAV:  18    -0.719261666030E+03   -0.13286E-03   -0.13399E-03 19840   0.260E-01    0.931E-02
DAV:  19    -0.719261672270E+03   -0.62402E-05   -0.22449E-04 18120   0.124E-01    0.696E-02
DAV:  20    -0.719261676426E+03   -0.41558E-05   -0.62776E-05 14776   0.548E-02    0.618E-02
DAV:  21    -0.719261665740E+03    0.10686E-04   -0.57641E-05 17264   0.708E-02    0.164E-02
DAV:  22    -0.719261675776E+03   -0.10036E-04   -0.23249E-05 13944   0.476E-02    0.144E-02
DAV:  23    -0.719261672889E+03    0.28872E-05   -0.27342E-06  8632   0.180E-02    0.386E-03
DAV:  24    -0.719261674007E+03   -0.11181E-05   -0.12526E-06  7824   0.153E-02
   1 F= -.71926167E+03 E0= -.71926167E+03  d E =-.133852E-17  mag=    40.0000
```

```
  FREE ENERGIE OF THE ION-ELECTRON SYSTEM (eV)
  ---------------------------------------------------
  free  energy   TOTEN  =      -719.26167401 eV

  energy  without entropy=     -719.26167401  energy(sigma->0) =     -719.26167401
 POSITION                                       TOTAL-FORCE (eV/Angst)
 -----------------------------------------------------------------------------------
     -5.71954      8.06422      8.08567        -0.000370     -0.025375      0.223998
      1.75651      8.06422      8.12365        -0.000481     -0.008776     -0.010561
      5.09476      5.57271      5.48165         0.000829      0.008746      0.014101
     -2.38221      5.57271      5.46365         0.001308      0.007904      0.018577
     -2.69506     11.47346     12.25730        -0.000348     -0.010332      0.010512
     -2.69506      4.65499     12.25730         0.001201     -0.009336      0.010615
      2.06936      2.16348      1.33000         0.000982      0.010128     -0.019384
      2.06936      8.98195      1.33000        -0.000386      0.009847     -0.015320
     -3.81137      8.14329      9.44339        -0.067411      0.008960     -0.066870
      3.66560      8.14329      9.46139        -0.007011      0.014507     -0.011005
      3.18567      5.49365      4.14391         0.005348     -0.015049      0.010059
     -4.29129      5.49365      4.12591         0.003510     -0.013502      0.009260
      2.87282      4.73406     10.93756         0.006687      0.014656      0.011433
     -4.60414      4.73406     10.91956         0.005367      0.014387      0.010613
     -3.49852      8.90288      2.64974        -0.004624     -0.014658     -0.009036
      3.97844      8.90288      2.66774        -0.004898     -0.014445     -0.009535
     -0.00216      2.37492      9.25403         0.054935     -0.051448     -0.044998
     -0.00216      9.19339      9.25403         0.012555     -0.018286     -0.009101
     -0.62354     11.26202      4.33327        -0.010809      0.019088      0.008993
     -0.62354      4.44355      4.33327        -0.009246      0.018413      0.008230
     -0.93639     12.60262     11.12692        -0.009978     -0.019118      0.008718
     -0.93639      5.78415     11.12692        -0.010647     -0.019961      0.010155
      0.31069      1.03431      2.46038         0.008870      0.017117     -0.005268
      0.31069      7.85278      2.46038         0.009788      0.018598     -0.007955
     -5.66766      7.93772     12.83974        -0.017630      0.012341      0.018404
      1.80931      7.93772     12.85773        -0.017564      0.011374      0.016228
      5.04196      5.69922      0.74756         0.017371     -0.010521     -0.013573
     -2.43501      5.69922      0.72957         0.017386     -0.010627     -0.013727
     -2.74786     11.34696      7.52321         0.017676      0.010970     -0.015702
     -2.74786      4.52849      7.52321         0.017574      0.011989     -0.019428
      2.12216      2.28998      6.06408         0.009219      0.060213     -0.114810
      2.12216      9.10845      6.06408        -0.017241     -0.010766      0.013905
      1.08840      5.81148      7.77610        -0.001501      0.014739     -0.000559
     -6.38857      5.81148      7.75810        -0.003921     -0.000758     -0.011776
     -1.71410      7.82546      5.81120         0.000035     -0.014902     -0.001076
      5.76287      7.82546      5.82920         0.001989     -0.014093     -0.000935
     -2.02695      9.22071     12.60485         0.000745      0.015272      0.000874
     -2.02695      2.40224     12.60485         0.000797      0.015136      0.001219
      1.40125      4.41623      0.98245        -0.000578     -0.015852      0.000471
      1.40125     11.23470      0.98245        -0.000556     -0.015383      0.000244
      0.62603      3.41396     11.83450        -0.010415     -0.013921      0.000503
      0.62603     10.23243     11.83450        -0.010161     -0.011763      0.004857
     -1.25173     10.22298      1.75280         0.010600      0.012151     -0.006704
     -1.25173      3.40451      1.75280         0.009701      0.012424     -0.006913
     -1.56458      6.82319      8.54645         0.004616     -0.008964     -0.001291
      5.91239      6.82319      8.56444         0.011884     -0.007405     -0.001773
      0.93888      6.81374      5.04085        -0.010096      0.013021      0.005588
     -6.53809      6.81374      5.02286        -0.015100      0.003259     -0.000256
 -----------------------------------------------------------------------------------
    total drift:                               -0.000745     -0.001496     -0.002541
```

## Frequencies at the wave vectors that the supercell holds, in THz

(0.500, 0.500, 0.000): 0.68 0.68 0.85 0.85 0.95 0.95 1.01 1.01 1.06 1.06 1.12 1.12 1.26 1.26 1.32 1.32 1.36 1.36 1.52 1.52 1.57 1.57 1.60 1.60 1.77 1.77 1.90 1.90 2.02 2.02 2.13 2.13 2.26 2.26 2.44 2.44 2.52 2.52 2.64 2.64 2.78 2.78 2.91 2.91 3.19 3.19 3.26 3.26 3.42 3.42 3.54 3.54 3.61 3.61 3.69 3.69 5.85 5.85 5.91 5.91 7.94 7.94 8.02 8.02 8.36 8.36 8.52 8.52 8.76 8.76 8.89 8.89

Further known sources of error: the phonons' missing dipole–dipole term.
